# A search for the voltage window for F2-1: Mg3Ga2B4O12

Its self-consistent runs, the preliminary ones and those for corrections included. Energies and band edges depend on the cutoff and k-points, and different programs and functionals share no zero
| Program | Functional | Cutoff (eV) | Cell | Å³/atom | k-points | Energy (eV) | Pressure (GPa) | Largest force (eV/Å) |
| --- | --- | --- | --- | --- | --- | --- | --- | --- |
| VASP | r2scan+rvv10 (spin) | 500 | Ga2B2O6 | 8.589 | 13 | −95.07110 |  | 0.0368 |
| VASP | r2scan+rvv10 | 600 | Ga2B2O6 | 8.534 | 10 | −95.09014 | 0.022 | 0.0010 |
| VASP | r2scan+rvv10 | 600 | Ga2B2O6 | 8.534 | 32 | −95.09104 | 0.049 | 0.0010 |
| VASP | r2scan+rvv10 (spin) | 500 | Mg8B8O20 | 9.500 | 8 | −310.24370 |  | 0.1253 |
| VASP | r2scan+rvv10 | 600 | Mg8B8O20 | 9.356 | 6 | −310.29608 | −0.010 | 0.0275 |
| VASP | r2scan+rvv10 | 600 | Mg8B8O20 | 9.356 | 21 | −310.29709 | 0.003 | 0.0279 |
| VASP | r2scan+rvv10 (spin) | 500 | Mg4Ga4B4O16 | 9.406 | 9 | −255.09398 |  | 0.1736 |
| VASP | r2scan+rvv10 | 600 | Mg4Ga4B4O16 | 9.301 | 8 | −255.14340 | 0.011 | 0.0095 |
| VASP | r2scan+rvv10 | 600 | Mg4Ga4B4O16 | 9.301 | 24 | −255.14543 | 0.010 | 0.0096 |
| VASP | r2scan+rvv10 (spin) | 500 | Ga8Mg4O16 | 10.117 | 9 | −264.55276 |  | 0.1356 |
| VASP | r2scan+rvv10 | 600 | Ga8Mg4O16 | 10.057 | 6 | −264.59184 | −0.010 | 0.0135 |
| VASP | r2scan+rvv10 | 600 | Ga8Mg4O16 | 10.057 | 16 | −264.59765 | −0.009 | 0.0135 |
| VASP | r2scan+rvv10 (spin) | 500 | Mg4B4O10 | 9.499 | 16 | −155.10583 |  | 0.1288 |
| VASP | r2scan+rvv10 | 600 | Mg4B4O10 | 9.344 | 13 | −155.14032 | 0.004 | 0.0231 |
| VASP | r2scan+rvv10 | 600 | Mg4B4O10 | 9.344 | 73 | −155.14048 | −0.021 | 0.0232 |
| VASP | r2scan+rvv10 (spin) | 500 | Ga4Mg8B4O20 | 9.342 | 8 | −319.85303 |  | 0.2391 |
| VASP | r2scan+rvv10 | 600 | Ga4Mg8B4O20 | 9.243 | 6 | −319.87662 | 0.029 | 0.0135 |
| VASP | r2scan+rvv10 | 600 | Ga4Mg8B4O20 | 9.243 | 22 | −319.87873 | 0.002 | 0.0128 |
| VASP | r2scan+rvv10 (spin) | 500 | Mg2B8O14 | 7.542 | 12 | −212.39083 |  | 0.0998 |
| VASP | r2scan+rvv10 | 600 | Mg2B8O14 | 7.494 | 8 | −212.39524 | 0.073 | 0.0075 |
| VASP | r2scan+rvv10 | 600 | Mg2B8O14 | 7.494 | 27 | −212.39613 | 0.000 | 0.0075 |
